# Local structure and the atoms' vibrations: NaCr3Cl8O, polymorph F3-1

The nominal charges in NaCr3Cl8O are Na +1, Cr +3, Cl -1 and O -2.

Local structure and the atoms' vibrations of polymorph F3-1: near contacts, from the learned potential's harmonic phonons
| Pair | Contacts in the primitive cell | Mean length (Å) | Static variance (Å²) | Thermal σ² at 20 K (Å²) | At 300 K | Range of lengths (Å) | Range of σ² at 300 K |
| --- | --- | --- | --- | --- | --- | --- | --- |
| Na–O | 2 | 2.224 | 0.0000 | 0.0051 | 0.0088 | 2.224 to 2.224 | 0.0088 to 0.0088 |
| Cl–O from 2.82 Å | 2 | 2.819 | 0.0000 | 0.0038 | 0.0058 | 2.819 to 2.819 | 0.0058 to 0.0058 |
| Cl–O from 3.10 Å | 12 | 3.144 | 0.0018 | 0.0052 | 0.0115 | 3.098 to 3.206 | 0.0103 to 0.0128 |
| Cr–O | 4 | 1.844 | 0.0000 | 0.0023 | 0.0026 | 1.839 to 1.848 | 0.0026 to 0.0026 |
| Na–Cl | 8 | 2.835 | 0.0020 | 0.0075 | 0.0236 | 2.787 to 2.905 | 0.0214 to 0.0249 |
| Cr–Cl | 32 | 2.366 | 0.0017 | 0.0027 | 0.0047 | 2.312 to 2.465 | 0.0038 to 0.0062 |

The atoms' vibrations in F3-1, where β is the reduced partition function ratio for a nominal isotope one unit heavier than the element's mean mass
| Element | Kinetic energy at 300 K (meV) | Mean force constant (N/m) | 1000 ln β per mass unit at 300 K | At 600 K |
| --- | --- | --- | --- | --- |
| O | 54.58 | 226 | 35.95 | 9.80 |
| Na | 40.63 | 34 | 2.98 | 0.76 |
| Cl | 42.32 | 103 | 3.76 | 0.96 |
| Cr | 44.73 | 259 | 4.34 | 1.13 |

Limits and warnings
The motion is harmonic, so the peaks are symmetric. These values have no error bar of their own.
For these phonons DFT's structure of F3-1 was relaxed afresh in the learned potential, which changed it by −0.5% in volume and up to 0.38 Å in an atom's place. The phonons are those of the result, which can differ from the search's structure too.
With the force constants interpolated between the supercell's own wave vectors, F3-1 has imaginary modes down to 0.20i THz, which are left out of any sum that meets them. At q = (0, −1/5, 1/10) in the conventional cell's reciprocal axes, interpolation gives 0.20i THz, and a supercell that holds that wave vector gives 0.31 THz. So that mode is an artefact of the interpolation.
The potential has no spins, so magnetic order, its heat capacity and its coupling to the lattice are left out.
For Na in F3-1 56% of the rms force isn't harmonic at 600 K, so that element's motion is rough from there.
No separate long-range electric term is added to the phonons, so the splitting of longitudinal from transverse optical modes is missing at Γ and rough near it.
A shell ends at the widest gap in its distances that begins within 1.35 times the shortest. For loose contacts a small change of structure can move that end far, so their counts and means can't be compared between polymorphs. The Cl–O contacts stop at 3.206 Å, and the next is at 3.848 Å.

Wall time and hardware
The phonons, the pair distributions and the neutron spectra together, in the learned potential, for F3-1 (26 atoms in the cell): 10 s on one H100 and 20 CPU cores, both shared with up to five other calculations.
